# Excerpts of the magnetic runs: LuTiFeIrPt

These runs are our DFT code's, and start from VASP's structure. Unless another functional is named they are based on r²SCAN, with a Hubbard U where the polymorph has one.

LuTiFeIrPt is treated as an alloy, with no charges.

Starting structure, polymorph F2 (state F2-1), as r²SCAN+rVV10 relaxed it
atoms  volume (Å³ an atom)
40     16.207

The state that goes on, after relaxation of the cell and atoms in r²SCAN+D4, polymorph F2
state    atoms  volume (Å³ an atom)  space group  E (eV)        gap (eV)  moments (μB)
start 1  40     16.219               P-1          -369793.1764  0.0       Ti -0.53,-0.49,-0.66,-0.50,-0.50,-0.66,-0.49,-0.54 Fe +2.44,+2.35,+2.48,+2.51,+2.51,+2.49,+2.49,+2.44 Ir +0.06,+0.28,+0.06,+0.28,+0.03,+0.31,+0.30,+0.03

The primitive cell to which the supercells and wavevectors below refer, and its spins, polymorph F2
a =   9.3451  -0.0034   0.0041  (Å; length 9.345)
b =  -4.2506   8.3421  -0.0024  (Å; length 9.363)
c =  -2.5969  -4.1347   8.3228  (Å; length 9.649)
element  fractional position   moment (μB)
Fe       0.5119 0.5111 0.2495  +2.44
Fe       0.5003 0.5003 0.9999  +2.35
Fe       0.0004 0.0003 0.9999  +2.48
Fe       0.0114 0.0128 0.2507  +2.51
Fe       0.9891 0.9878 0.7492  +2.51
Fe       0.7495 0.7521 0.4999  +2.49
Fe       0.2511 0.2485 0.4998  +2.49
Fe       0.4886 0.4895 0.7503  +2.44

Collinear spin orders in r²SCAN, polymorph F2: the lowest 14 of 32, each against parallel spins in its own supercell (rows of the matrix on the primitive cell)
supercell    spins             above parallel (meV a primitive cell)  gap (eV)
100/010/002  dddudduuuuuduudd  559.824                                0.00
100/010/002  uududddddduduuuu  612.556                                0.00
101/011/002  uuududdddddudduu  636.556                                0.00
101/011/002  uudududddduduudu  648.669                                0.00
100/010/001  uudddddu          692.629                                0.00
100/010/001  uuuduudd          762.988                                0.00
100/010/001  udduuuuu          829.930                                0.00
100/010/001  uudddudu          894.099                                0.00
110/020/001  uuuuudduddddduud  915.085                                0.00
100/011/002  uududduddduduudu  927.223                                0.00
100/010/001  uuuuuddu          939.478                                0.00
110/020/001  dduudduuuudduudd  939.604                                0.00
100/010/001  uuuuduud          1063.587                               0.00
110/020/001  duuduuuuuddudddd  1069.883                               0.00

The order that is called the lowest from here on, polymorph F2
uuuuuuuu in 100/010/001

Heisenberg fit, E = −Σ J s·s′ over pairs of unit spins within 8.5 Å, polymorph F2: 32 orders, rms energy 1161.508 meV, rms miss of an order that is left out 51.935 meV
pair   distance (Å)  pairs a cell  J (meV)         error (meV)
Fe–Fe  2.35–2.37     8             90.123          1.857
Fe–Fe  4.16–4.16     4             9.674           2.765
Fe–Fe  4.30–4.32     8             11.440          1.985
Fe–Fe  4.71–4.73     4             16.291          2.766
Fe–Fe  4.88–4.90     8             13.453          1.321
Fe–Fe  4.93–4.95     4             12.525          2.818
Fe–Fe  6.34–6.35     16            0.802           1.205
Fe–Fe  6.41–6.42     8             -0.527          1.252
Fe–Fe  7.29–7.31     8             not determined
Fe–Fe  7.93–7.98     5             not determined
Fe–Fe  7.99–8.02     3             not determined
Fe–Fe  8.23–8.24     4             not determined
Fe–Fe  8.29–8.34     22            not determined
Fe–Fe  8.34–8.34     2             not determined
in most of the fitted runs an atom that isn't among these spins changed its moment by over half a μB from the parallel run's, which can distort the couplings and the orders' energies above

Our DFT code, HSE06, polymorph F2, the lowest order, run in supercell 100/010/002
Crystal: 80 atoms, lattice volume = 1297.547 Å³
Magnetization: 32.8860 μB (720.4430 up, 687.5570 down)
Absolute magnetization: 76.7416 μB (∫|ρ↑−ρ↓|, with the PAW one-centre terms)
E sigma→0 (E₀):  -738818.952694 eV

Our DFT code, HSE06, polymorph F2, a rival (dddudduuuuuduudd in 100/010/002), run in supercell 100/010/002
Crystal: 80 atoms, lattice volume = 1297.547 Å³
Magnetization: 0.0000 μB (704.0000 up, 704.0000 down)
Absolute magnetization: 67.6372 μB (∫|ρ↑−ρ↓|, with the PAW one-centre terms)
E sigma→0 (E₀):  -738817.753779 eV

That rival above the lowest order, polymorph F2. It is the closest among the orders that fit one supercell with the lowest, kept their moments before the hybrid and differ from it in the fitted pairs' alignments. The hybrid's difference is rounded to a hundredth of a meV
functional  meV a primitive cell
r²SCAN      559.824
HSE06       599.460
a hybrid run here has next to no gap, so its net moment needn't follow its count of spins, and the difference can include a change of band filling

Classical Monte Carlo on the fitted couplings, without anisotropy, polymorph F2. Those that aren't determined keep the damped fit's own values. The order parameter m is the root of the spins' share in their strongest wavevector, and the other columns are the largest cell's. χ is from the net moment's mean square with nothing subtracted, so in a cell with a net moment it grows with the cell
T (K)     m, 512 spins  m, 1728 spins  m, 4096 spins  C (k_B a spin)  χ (μB/T a spin)  net moment / saturation  wavevector
124       0.813         0.848          0.873          1.25            0.221            0.063                    0.5 0.5 0
153       0.709         0.843          0.811          1.10            0.406            0.095                    0.5 0.5 0
204       0.691         0.753          0.736          1.04            0.25             0.086                    0.5 0.5 0
270       0.659         0.604          0.633          1.20            0.25             0.101                    0.5 0.5 0
334       0.600         0.585          0.514          1.28            0.222            0.107                    0.5 0.5 0
443       0.513         0.454          0.463          1.36            0.382            0.165                    0.5 0.5 0
588       0.397         0.267          0.195          1.56            0.0809           0.086                    0.375 0.625 0
728       0.269         0.166          0.115          1.15            0.0245           0.053                    0.25 0.75 0
966       0.228         0.135          0.091          0.66            0.00674          0.031                    0.125 0.875 0
1.19e+03  0.220         0.128          0.085          0.35            0.00398          0.027                    0.125 0.875 0

Peaks in that Monte Carlo, polymorph F2
spins  peak of m's variance (K)  maximum of smoothed C (K)  its height (k_B a spin)
512    191.68                    600                        1.77
1728   236.3                     511                        1.58
4096   412.25                    511                        1.70
peak of m's variance for 8 sets of couplings drawn from the fit's errors, each cooled through half as many temperatures, 512 spins (K): 438.38, 202.63, 440.51, 480.23, 205.56, 463.16, 160.28, 432.95
their standard deviation (K): 136.88
m at the lowest temperature (2 K), from the smallest cell to the largest: 0.997, 0.998, 0.998
the largest cell's strongest wavevector at the 49 temperatures below the peak: 0.5 0.5 0 at 49
its highest m there: 0.998

The lowest order after its own relaxation in r²SCAN+D4, polymorph F2
state         atoms  volume (Å³ an atom)  space group  E (eV)        gap (eV)  moments (μB)
lowest order  40     16.219               P-1          -369793.1764  0.0       Ti -0.53,-0.49,-0.66,-0.50,-0.50,-0.66,-0.49,-0.54 Fe +2.44,+2.35,+2.48,+2.51,+2.51,+2.49,+2.49,+2.44 Ir +0.06,+0.28,+0.06,+0.28,+0.03,+0.31,+0.30,+0.03


Our DFT code, the lowest of the runs with spin–orbit coupling, polymorph F2. Fully relativistic potentials give this energy a zero of its own
Magnetization: |M| = 14.2590 μB,  M = (+11.7189, -6.0281, +5.4451) μB
E sigma→0 (E₀):  -369174.664766 eV



On the structure relaxed in r2SCAN+D4, polymorph F2 (40 atoms, P-1, 16.219 Å³ an atom). The gaps are between the points of a coarse k-mesh, and so are upper limits
method and order           E (eV)         gap (eV)  net moment (μB)  moments (μB)
r2SCAN+D4, lowest order    -369793.18277  0.0       13.89            Ti -0.54,-0.49,-0.66,-0.50,-0.50,-0.66,-0.49,-0.54 Fe +2.43,+2.33,+2.48,+2.51,+2.51,+2.49,+2.49,+2.43 Ir +0.06,+0.28,+0.06,+0.28,+0.03,+0.31,+0.29,+0.03
r2SCAN+D4, parallel spins  -369793.18277  0.0       13.89            Ti -0.54,-0.49,-0.66,-0.50,-0.50,-0.66,-0.49,-0.54 Fe +2.43,+2.33,+2.48,+2.51,+2.51,+2.49,+2.49,+2.43 Ir +0.06,+0.28,+0.06,+0.28,+0.03,+0.31,+0.29,+0.03
HSE06+D4, lowest order     -369427.05471  0.0       16.35            Ti -0.73,-0.68,-0.88,-0.66,-0.66,-0.88,-0.68,-0.74 Fe +3.08,+2.85,+2.97,+3.10,+3.10,+2.97,+2.97,+3.08 Ir +0.12,+0.36,+0.12,+0.36,+0.09,+0.39,+0.37,+0.09

The lowest order's own cell after that relaxation, and its moments over 0.3 μB, polymorph F2
a =   9.3451  -0.0034   0.0041  (Å; length 9.345)
b =  -4.2506   8.3421  -0.0024  (Å; length 9.363)
c =  -2.5969  -4.1347   8.3228  (Å; length 9.649)
element  fractional position   moment (μB)
Ti       0.3378 0.1703 0.7509  -0.54
Ti       0.1698 0.3413 0.2493  -0.49
Ti       0.3327 0.1683 0.2472  -0.66
Ti       0.1673 0.3382 0.7569  -0.50
Ti       0.8333 0.6623 0.2428  -0.50
Ti       0.6680 0.8323 0.7527  -0.66
Ti       0.8308 0.6593 0.7504  -0.49
Ti       0.6629 0.8303 0.2490  -0.54
Fe       0.5119 0.5111 0.2495  +2.44
Fe       0.5003 0.5003 0.9999  +2.35
Fe       0.0004 0.0003 0.9999  +2.48
Fe       0.0114 0.0128 0.2507  +2.51
Fe       0.9891 0.9878 0.7492  +2.51
Fe       0.7495 0.7521 0.4999  +2.49
Fe       0.2511 0.2485 0.4998  +2.49
Fe       0.4886 0.4895 0.7503  +2.44
Ir       0.0004 0.0003 0.5000  +0.31
